# A search for the first reaction for S17: YMnCNO3

Its self-consistent runs, the preliminary ones and those for corrections included. Energies and band edges depend on the cutoff and k-points, and different programs and functionals share no zero
| Program | Functional | Cutoff (eV) | Cell | Å³/atom | k-points | Energy (eV) | Pressure (GPa) | Largest force (eV/Å) |
| --- | --- | --- | --- | --- | --- | --- | --- | --- |
| VASP | r2scan+rvv10 (spin) | 500 | N4 | 22.291 | 15 | −36.05273 |  | 0.8849 |
| VASP | r2scan+rvv10 | 600 | N4 | 20.298 | 9 | −36.10098 | 0.019 | 0.0264 |
| VASP | r2scan+rvv10 | 600 | N4 | 20.020 | 9 | −36.10134 | 0.048 | 0.0305 |
| VASP | r2scan+rvv10 | 600 | N4 | 20.020 | 39 | −36.10165 | −0.016 | 0.0299 |
| VASP | r2scan+rvv10 (spin) | 500 | Y2Mn2O6 | 12.485 | 10 | −137.46508 |  | 0.0338 |
| VASP | r2scan+rvv10 (spin) | 600 | Y2Mn2O6 | 12.420 | 14 | −137.48269 | 0.006 | 0.0021 |
| VASP | r2scan+rvv10 (spin) | 500 | Y2Mn2O6 | 12.420 | 20 | −137.47040 |  | 0.0016 |
| VASP | r2scan+rvv10 (spin) | 500 | Y2Mn2O6 | 12.420 | 20 | −137.46937 |  | 0.0035 |
| VASP | r2scan+rvv10 (spin) | 500 | Y4Mn4O12 | 12.420 | 26 | −275.03192 |  | 0.0662 |
| VASP | r2scan+rvv10 (spin) | 600 | Y4Mn4O12 | 12.420 | 24 | −275.06579 | −1.036 | 0.0686 |
| VASP | r2scan+rvv10 (spin) | 500 | Mn16O24 | 10.415 | 4 | −453.12808 |  | 4.1524 |
| VASP | r2scan+rvv10 (spin) | 600 | Mn16O24 | 10.373 | 4 | −480.54114 | −0.032 | 0.0268 |
| VASP | r2scan+rvv10 (spin) | 500 | Mn16O24 | 10.373 | 7 | −478.94513 |  | 0.3859 |
| VASP | r2scan+rvv10 (spin) | 500 | Mn16O24 | 10.373 | 7 | −480.37060 |  | 0.0351 |
| VASP | r2scan+rvv10 (spin) | 500 | Mn16O24 | 10.373 | 14 | −479.34909 |  | 0.3764 |
| VASP | r2scan+rvv10 (spin) | 600 | Mn16O24 | 10.336 | 10 | −479.96024 | 0.020 | 0.0298 |
| VASP | r2scan+rvv10 (spin) | 600 | Mn16O24 | 10.373 | 11 | −480.52869 | −0.057 | 0.0256 |
| VASP | r2scan+rvv10 (spin) | 600 | Mn16O24 | 10.336 | 21 | −479.96026 | 0.036 | 0.0289 |
| VASP | r2scan+rvv10 (spin) | 500 | Y12C6O30 | 12.148 | 4 | −623.73055 |  | 0.2732 |
| VASP | r2scan+rvv10 | 600 | Y12C6O30 | 12.010 | 4 | −623.84258 | 0.033 | 0.0328 |
| VASP | r2scan+rvv10 | 600 | Y12C6O30 | 12.010 | 14 | −623.84400 | 0.036 | 0.0332 |
| VASP | r2scan+rvv10 (spin) | 500 | Y4C2N4O4 | 13.938 | 10 | −193.19170 |  | 0.2455 |
| VASP | r2scan+rvv10 | 600 | Y4C2N4O4 | 13.799 | 5 | −193.21413 | 0.102 | 0.0046 |
| VASP | r2scan+rvv10 | 600 | Y4C2N4O4 | 13.799 | 20 | −193.21730 | 0.094 | 0.0064 |
| VASP | r2scan+rvv10 | 600 | C1O2 | 650.000 | 1 | −25.19198 | −0.000 | 0.0070 |
| VASP | r2scan+rvv10 | 600 | C1O2 | 650.000 | 1 | −25.19197 | −0.000 | 0.0072 |
| VASP | r2scan+rvv10 (spin) | 500 | C4O8 | 17.268 | 4 | −101.83379 |  | 0.3835 |
| VASP | r2scan+rvv10 | 600 | C4O8 | 13.412 | 4 | −102.13509 | −0.075 | 0.0238 |
| VASP | r2scan+rvv10 | 600 | C4O8 | 13.446 | 4 | −102.13466 | −0.008 | 0.0006 |
| VASP | r2scan+rvv10 | 600 | C4O8 | 13.446 | 15 | −102.13500 | −0.185 | 0.0004 |
| VASP | r2scan+rvv10 (spin) | 500 | C4O8 | 14.733 | 6 | −102.00402 |  | 0.3249 |
| VASP | r2scan+rvv10 | 600 | C4O8 | 13.441 | 4 | −102.13432 | −0.038 | 0.0099 |
| VASP | r2scan+rvv10 | 600 | C4O8 | 13.441 | 15 | −102.13514 | −0.208 | 0.0097 |
| VASP | r2scan+rvv10 (spin) | 500 | C2O4 | 14.759 | 18 | −50.96311 |  | 0.3321 |
| VASP | r2scan+rvv10 | 600 | C2O4 | 13.429 | 15 | −51.01568 | −0.078 | 0.0307 |
| VASP | r2scan+rvv10 | 600 | C2O4 | 13.429 | 60 | −51.01582 | −0.233 | 0.0301 |
| VASP | r2scan+rvv10 (spin) | 500 | Mn6O8 | 11.164 | 8 | −171.78657 |  | 0.0314 |
| VASP | r2scan+rvv10 (spin) | 600 | Mn6O8 | 11.203 | 8 | −171.84262 | −0.046 | 0.0088 |
| VASP | r2scan+rvv10 (spin) | 600 | Mn6O8 | 11.203 | 21 | −171.84262 | −0.049 | 0.0092 |
| VASP | r2scan+rvv10 (spin) | 500 | Mn6O8 | 11.203 | 12 | −172.09122 |  | 0.2442 |
| VASP | r2scan+rvv10 (spin) | 500 | Mn6O8 | 11.203 | 12 | −171.78898 |  | 0.0216 |
| VASP | r2scan+rvv10 (spin) | 500 | Mn6O8 | 11.203 | 12 | −172.17910 |  | 0.1269 |
| VASP | r2scan+rvv10 (spin) | 500 | Mn6O8 | 11.203 | 18 | −172.27445 |  | 0.2002 |
| VASP | r2scan+rvv10 (spin) | 600 | Mn6O8 | 11.008 | 8 | −172.36942 | 0.027 | 0.0119 |
| VASP | r2scan+rvv10 (spin) | 500 | Y4Mn4O14 | 11.030 | 4 | −291.60888 |  | 0.0037 |
| VASP | r2scan+rvv10 (spin) | 600 | Y4Mn4O14 | 10.956 | 3 | −291.67007 | 0.075 | 0.0036 |
| VASP | r2scan+rvv10 | 500 | Y4Mn4O14 | 10.956 | 3 | −282.15438 |  | 0.6124 |
| VASP | r2scan+rvv10 (spin) | 500 | Y4Mn4O14 | 10.956 | 3 | −291.60448 |  | 0.0186 |
| VASP | r2scan+rvv10 (spin) | 500 | Y4Mn4O14 | 10.956 | 5 | −291.57871 |  | 0.0346 |
| VASP | r2scan+rvv10 (spin) | 600 | Y4Mn4O14 | 10.956 | 10 | −291.67356 | 0.089 | 0.0053 |
